# A search for the first reaction for S4: NaZn2AsSe

Its self-consistent runs, the preliminary ones and those for corrections included. Energies and band edges depend on the cutoff and k-points, and different programs and functionals share no zero
| Program | Functional | Cutoff (eV) | Cell | Å³/atom | k-points | Energy (eV) | Pressure (GPa) | Largest force (eV/Å) |
| --- | --- | --- | --- | --- | --- | --- | --- | --- |
| VASP | r2scan+rvv10 (spin) | 500 | Zn1Se1 | 22.706 | 10 | −24.29481 |  | 0.0000 |
| VASP | r2scan+rvv10 | 600 | Zn1Se1 | 22.578 | 8 | −24.25036 | −0.082 | 0.0000 |
| VASP | r2scan+rvv10 | 600 | Zn1Se1 | 22.578 | 22 | −24.31067 | −0.238 | 0.0000 |
| VASP | r2scan+rvv10 (spin) | 500 | Na1Zn4As3 | 20.138 | 8 | −82.87918 |  | 0.1305 |
| VASP | r2scan+rvv10 | 600 | Na1Zn4As3 | 19.825 | 8 | −82.88875 | −0.038 | 0.0118 |
| VASP | r2scan+rvv10 | 600 | Na1Zn4As3 | 19.825 | 28 | −82.90864 | 0.006 | 0.0146 |
| VASP | r2scan+rvv10 | 600 | Na1Zn4As3 | 19.825 | 20 | −82.89193 | 0.011 | 0.0151 |
| VASP | r2scan+rvv10 (spin) | 500 | Na16Zn12Se20 | 22.815 | 4 | −488.94124 |  | 0.1172 |
| VASP | r2scan+rvv10 | 600 | Na16Zn12Se20 | 22.121 | 3 | −488.89420 | 0.017 | 0.0165 |
| VASP | r2scan+rvv10 | 600 | Na16Zn12Se20 | 22.121 | 11 | −489.11726 | 0.032 | 0.0215 |
| VASP | r2scan+rvv10 | 600 | C1O2 | 650.000 | 1 | −25.19194 | −0.000 | 0.0065 |
| VASP | r2scan+rvv10 | 600 | C1O2 | 650.000 | 1 | −25.19194 | −0.000 | 0.0066 |
| VASP | r2scan+rvv10 (spin) | 500 | C4O8 | 17.268 | 4 | −101.83379 |  | 0.3835 |
| VASP | r2scan+rvv10 | 600 | C4O8 | 13.412 | 4 | −102.13508 | −0.073 | 0.0234 |
| VASP | r2scan+rvv10 | 600 | C4O8 | 13.446 | 4 | −102.13466 | −0.009 | 0.0005 |
| VASP | r2scan+rvv10 | 600 | C4O8 | 13.446 | 15 | −102.13500 | −0.185 | 0.0004 |
| VASP | r2scan+rvv10 (spin) | 500 | C4O8 | 14.733 | 6 | −102.00402 |  | 0.3249 |
| VASP | r2scan+rvv10 | 600 | C4O8 | 13.441 | 4 | −102.13432 | −0.039 | 0.0099 |
| VASP | r2scan+rvv10 | 600 | C4O8 | 13.441 | 15 | −102.13514 | −0.208 | 0.0097 |
| VASP | r2scan+rvv10 (spin) | 500 | C2O4 | 14.759 | 18 | −50.96311 |  | 0.3321 |
| VASP | r2scan+rvv10 | 600 | C2O4 | 13.429 | 15 | −51.01568 | −0.078 | 0.0307 |
| VASP | r2scan+rvv10 | 600 | C2O4 | 13.429 | 60 | −51.01582 | −0.233 | 0.0301 |
| VASP | r2scan+rvv10 (spin) | 500 | Zn8As16 | 23.190 | 6 | −301.55216 |  | 0.1825 |
| VASP | r2scan+rvv10 | 600 | Zn8As16 | 22.945 | 6 | −301.59423 | −0.024 | 0.0111 |
| VASP | r2scan+rvv10 | 600 | Zn8As16 | 22.945 | 22 | −301.66645 | 0.032 | 0.0265 |
| VASP | r2scan+rvv10 | 600 | Zn8As16 | 22.945 | 17 | −301.66320 | 0.004 | 0.0263 |
| VASP | r2scan+rvv10 (spin) | 500 | Zn2O2 | 11.788 | 21 | −35.15906 |  | 0.0176 |
| VASP | r2scan+rvv10 | 600 | Zn2O2 | 11.757 | 10 | −35.15202 | −0.087 | 0.0009 |
| VASP | r2scan+rvv10 | 600 | Zn2O2 | 11.757 | 48 | −35.15797 | −0.015 | 0.0007 |
| VASP | r2scan+rvv10 (spin) | 500 | Na12Zn2Se8 | 24.372 | 4 | −196.17666 |  | 0.0349 |
| VASP | r2scan+rvv10 | 600 | Na12Zn2Se8 | 23.707 | 4 | −196.21555 | 0.022 | 0.0050 |
| VASP | r2scan+rvv10 | 600 | Na12Zn2Se8 | 23.707 | 12 | −196.24381 | 0.072 | 0.0061 |
| VASP | r2scan+rvv10 | 600 | O1H2 | 650.000 | 1 | −15.06427 | −0.002 | 0.0012 |
| VASP | r2scan+rvv10 (spin) | 500 | H24O12 | 7.553 | 6 | −189.25167 |  | 0.1471 |
| VASP | r2scan+rvv10 | 600 | H24O12 | 7.623 | 6 | −189.36414 | 0.038 | 0.0126 |
| VASP | r2scan+rvv10 | 600 | H24O12 | 7.623 | 16 | −189.36346 | −0.243 | 0.0133 |
| VASP | r2scan+rvv10 (spin) | 500 | H24O12 | 7.799 | 6 | −189.14530 |  | 0.1302 |
| VASP | r2scan+rvv10 | 600 | H24O12 | 7.701 | 6 | −189.29033 | 0.054 | 0.0072 |
| VASP | r2scan+rvv10 | 600 | H24O12 | 7.701 | 18 | −189.29000 | −0.189 | 0.0077 |
| VASP | r2scan+rvv10 (spin) | 500 | H8O4 | 6.227 | 12 | −63.04217 |  | 0.1829 |
| VASP | r2scan+rvv10 | 600 | H8O4 | 6.064 | 12 | −63.09340 | 0.126 | 0.0226 |
| VASP | r2scan+rvv10 | 600 | H8O4 | 6.064 | 40 | −63.09294 | −0.169 | 0.0225 |
| VASP | r2scan+rvv10 (spin) | 500 | Na4H20Se2O10 | 10.263 | 8 | −207.83325 |  | 0.1713 |
| VASP | r2scan+rvv10 | 600 | Na4H20Se2O10 | 9.931 | 6 | −207.96870 | 0.086 | 0.0201 |
| VASP | r2scan+rvv10 | 600 | Na4H20Se2O10 | 9.931 | 18 | −207.97225 | −0.055 | 0.0194 |
| VASP | r2scan+rvv10 (spin) | 500 | Zn8As16 | 23.298 | 6 | −301.46798 |  | 0.1331 |
| VASP | r2scan+rvv10 | 600 | Zn8As16 | 22.991 | 3 | −301.53072 | 0.087 | 0.0074 |
| VASP | r2scan+rvv10 | 600 | Zn8As16 | 22.991 | 10 | −301.55806 | 0.007 | 0.0202 |
| VASP | r2scan+rvv10 (spin) | 500 | Zn48As32 | 20.322 | 3 | −881.33145 |  | 0.0959 |
| VASP | r2scan+rvv10 | 600 | Zn48As32 | 19.921 | 3 | −881.49236 | −0.033 | 0.0053 |
| VASP | r2scan+rvv10 | 600 | Zn48As32 | 19.921 | 9 | −881.47389 | 0.191 | 0.0049 |
| VASP | r2scan+rvv10 | 600 | Zn48As32 | 19.921 | 5 | −881.37542 | 0.059 | 0.0059 |
| VASP | r2scan+rvv10 (spin) | 500 | Na8H24O16 | 9.288 | 7 | −262.32091 |  | 0.3665 |
| VASP | r2scan+rvv10 | 600 | Na8H24O16 | 8.451 | 6 | −262.81338 | −0.003 | 0.0107 |
| VASP | r2scan+rvv10 | 600 | Na8H24O16 | 8.451 | 20 | −262.81395 | −0.115 | 0.0155 |
| VASP | r2scan+rvv10 (spin) | 500 | Na8Zn8Se12 | 23.282 | 6 | −292.89008 |  | 0.0422 |
| VASP | r2scan+rvv10 | 600 | Na8Zn8Se12 | 22.770 | 4 | −292.90441 | 0.014 | 0.0122 |
| VASP | r2scan+rvv10 | 600 | Na8Zn8Se12 | 22.770 | 14 | −292.93513 | 0.047 | 0.0120 |
| VASP | r2scan+rvv10 (spin) | 500 | Na4C2O6 | 11.237 | 13 | −90.43415 |  | 0.2611 |
| VASP | r2scan+rvv10 | 600 | Na4C2O6 | 10.916 | 9 | −90.47378 | −0.020 | 0.0208 |
| VASP | r2scan+rvv10 | 600 | Na4C2O6 | 10.916 | 55 | −90.47395 | −0.063 | 0.0201 |
| VASP | r2scan+rvv10 (spin) | 500 | Zn8As8 | 19.405 | 9 | −185.21484 |  | 0.0538 |
| VASP | r2scan+rvv10 | 600 | Zn8As8 | 19.196 | 9 | −185.22851 | 0.018 | 0.0132 |
| VASP | r2scan+rvv10 | 600 | Zn8As8 | 19.196 | 23 | −185.49356 | −0.030 | 0.0369 |
| VASP | r2scan+rvv10 | 600 | Zn8As8 | 19.196 | 20 | −185.49595 | −0.066 | 0.0382 |
| VASP | r2scan+rvv10 (spin) | 500 | Na4H36O20 | 8.791 | 5 | −320.73624 |  | 0.2315 |
| VASP | r2scan+rvv10 | 600 | Na4H36O20 | 8.009 | 5 | −321.16076 | −0.052 | 0.0398 |
| VASP | r2scan+rvv10 | 600 | Na4H36O20 | 8.009 | 16 | −321.16315 | −0.228 | 0.0419 |
